# Valence photoemission: TbNd2Zr3, polymorph F1 (part 1 of 2)

TbNd2Zr3 is treated as an alloy, with no charges.

An X-ray ejects a valence electron from close to a nucleus, where its orbital is much as in the free atom. So the spectrum is the density of filled states, with each element's s, p, d and f parts weighted by that atomic shell's cross-section: I(E) = Σ (σ/s) × D(E), with s the share that is explained below. The weights fall at different rates as the photons harden, so two photon energies tell the orbitals apart.

The states are from r²SCAN, at a cutoff of 500 eV, on the structure that r²SCAN+rVV10 relaxed, and are repeated in LAK, a meta-GGA of another design, for an error bar. Their energies are Kohn–Sham levels, which put localised bands at too small a binding energy. Spin–orbit splitting, satellites, lifetimes and the angle of emission are left out. Spectra are broadened to 0.6 eV at half height.

A cross-section is for a whole electron, while D(E) counts only the part of each state that lies inside the atoms' spheres. So each cross-section is divided by the share of the free atom's orbital that lies inside the same sphere. That is rough where the share is small, as for a cation's empty outer shells.

Nothing bound by more than 34 eV is shown, nor these shells, which lie near that limit or are frozen in the core: Nd 5s. The line of Nd 4f, Tb 4f is missing too, since that shell is frozen, though it would lie among these bands and could be the tallest.

Orderings of polymorph F1: F1-1, Pbcm, 24 atoms, standing for orderings with 99% of the polymorph's weight at 300 K; F1-204, P1, 48 atoms, standing for orderings with 1% of the polymorph's weight at 300 K. Taken as metals: TbNd2Zr3, Zr, Nd, Tb. The 4f shell of Nd and Tb is frozen in the core, without spin.

For reference, Zr, Nd and Tb are relaxed in the same way and put through the same calculation. They made up the lowest mixture of competing phases at 0 K in the learned potential of the structure search. DFT may favour another mixture, so a sample that split could hold other phases, with other spectra.

The cross-sections are calculated for free atoms in their ground configurations, in the Hartree–Fock–Slater model, without relativity. For each electron of a shell l they are σ = (4π²αω/3)[l R(l − 1)² + (l + 1) R(l + 1)²]/(2l + 1), with R the radial dipole integral to the continuum. Each orbital is given the cross-section of the element's outermost shell of that kind. Where the filled s or p shell beneath is in the valence too, states within 6 eV of that deep band's peak are given the deep shell's cross-section instead. A d or f part with no such shell in the valence is mostly the neighbours' tails, and gets no weight.

| Shell | Level in the free atom (eV) | Barns per electron at 1.5 keV | Barns per electron at 6 keV | Radius set for the sphere (Å) | Share inside it |
| --- | --- | --- | --- | --- | --- |
| Zr 5s | -5.9 | 234 | 14.9 | 1.45 | 0.235 |
| Zr 5p | -3.2 | 102 | 3.34 | 1.45 | 0.0668 |
| Zr 4p | -37.1 | 2290 | 75.9 | 1.45 | 0.988 |
| Zr 4d | -7.0 | 586 | 4.87 | 1.45 | 0.821 |
| Nd 6s | -4.7 | 157 | 11.1 | 1.45 | 0.0973 |
| Nd 6p | -2.8 | 72.7 | 3.88 | 1.45 | 0.0277 |
| Nd 5p | -25.6 | 1610 | 85.6 | 1.45 | 0.942 |
| Nd 5d | -4.8 | 652 | 12.9 | 1.45 | 0.596 |
| Tb 6s | -5.0 | 166 | 12.1 | 1.45 | 0.127 |
| Tb 6p | -2.9 | 72.5 | 4.23 | 1.45 | 0.0319 |
| Tb 5p | -28.4 | 1830 | 107 | 1.45 | 0.965 |
| Tb 5d | -4.4 | 706 | 16.5 | 1.45 | 0.62 |

## TbNd2Zr3, polymorph F1, ordering F1-1

In r²SCAN, on a 7×7×2 mesh, the Fermi level is at 5.5751 eV. The settings and the last cycles are below, and then, as a sample of VASP's projections, those of the highest filled band at the first k-point. The atoms are 12 Zr, 8 Nd, 4 Tb, in that order.

```
ENCUT = 500
ISMEAR = 0
SIGMA = 0.1
METAGGA = R2SCAN
LORBIT = 1
RWIGS = 1.45 1.45 1.45

       N       E                     dE             d eps       ncg     rms          rms(c)
DAV:  53    -0.653905594171E+03    0.11728E-03   -0.24897E-04 11992   0.339E-02    0.733E-02
DAV:  54    -0.653905570846E+03    0.23325E-04   -0.84516E-05  9056   0.237E-02
   1 F= -.65390557E+03 E0= -.65384648E+03  d E =-.118173E+00

band   133 # energy    5.36268269 # occ.  1.99734168
ion      s     py     pz     px    dxy    dyz    dz2    dxz  x2-y2  fy3x2   fxyz   fyz2    fz3   fxz2   fzx2    fx3    tot
    1  0.002  0.012  0.000  0.000  0.003  0.000  0.011  0.000  0.000  0.000  0.000  0.000  0.000  0.000  0.000  0.000  0.028
    2  0.002  0.012  0.000  0.000  0.003  0.000  0.011  0.000  0.000  0.000  0.000  0.000  0.000  0.000  0.000  0.000  0.028
    3  0.001  0.009  0.000  0.000  0.001  0.000  0.007  0.000  0.000  0.000  0.000  0.000  0.000  0.000  0.000  0.000  0.019
    4  0.002  0.009  0.000  0.000  0.000  0.000  0.005  0.000  0.000  0.000  0.000  0.000  0.000  0.000  0.000  0.000  0.017
    5  0.001  0.009  0.000  0.000  0.001  0.000  0.007  0.000  0.000  0.000  0.000  0.000  0.000  0.000  0.000  0.000  0.019
    6  0.002  0.009  0.000  0.000  0.000  0.000  0.005  0.000  0.000  0.000  0.000  0.000  0.000  0.000  0.000  0.000  0.017
    7  0.002  0.012  0.000  0.000  0.003  0.000  0.011  0.000  0.000  0.000  0.000  0.000  0.000  0.000  0.000  0.000  0.028
    8  0.002  0.012  0.000  0.000  0.003  0.000  0.011  0.000  0.000  0.000  0.000  0.000  0.000  0.000  0.000  0.000  0.028
    9  0.001  0.009  0.000  0.000  0.001  0.000  0.007  0.000  0.000  0.000  0.000  0.000  0.000  0.000  0.000  0.000  0.019
   10  0.002  0.009  0.000  0.000  0.000  0.000  0.005  0.000  0.000  0.000  0.000  0.000  0.000  0.000  0.000  0.000  0.017
   11  0.001  0.009  0.000  0.000  0.001  0.000  0.007  0.000  0.000  0.000  0.000  0.000  0.000  0.000  0.000  0.000  0.019
   12  0.002  0.009  0.000  0.000  0.000  0.000  0.005  0.000  0.000  0.000  0.000  0.000  0.000  0.000  0.000  0.000  0.017
   13  0.000  0.001  0.000  0.000  0.011  0.000  0.000  0.000  0.000  0.000  0.000  0.000  0.000  0.000  0.000  0.000  0.011
   14  0.000  0.002  0.000  0.000  0.002  0.000  0.000  0.000  0.000  0.000  0.000  0.000  0.000  0.000  0.000  0.000  0.004
   15  0.000  0.001  0.000  0.000  0.011  0.000  0.000  0.000  0.000  0.000  0.000  0.000  0.000  0.000  0.000  0.000  0.011
   16  0.000  0.002  0.000  0.000  0.002  0.000  0.000  0.000  0.000  0.000  0.000  0.000  0.000  0.000  0.000  0.000  0.004
   17  0.000  0.001  0.000  0.000  0.011  0.000  0.000  0.000  0.000  0.000  0.000  0.000  0.000  0.000  0.000  0.000  0.011
   18  0.000  0.002  0.000  0.000  0.002  0.000  0.000  0.000  0.000  0.000  0.000  0.000  0.000  0.000  0.000  0.000  0.004
   19  0.000  0.001  0.000  0.000  0.011  0.000  0.000  0.000  0.000  0.000  0.000  0.000  0.000  0.000  0.000  0.000  0.011
   20  0.000  0.002  0.000  0.000  0.002  0.000  0.000  0.000  0.000  0.000  0.000  0.000  0.000  0.000  0.000  0.000  0.004
   21  0.000  0.000  0.000  0.000  0.024  0.000  0.000  0.000  0.000  0.000  0.000  0.000  0.000  0.000  0.000  0.000  0.024
   22  0.000  0.000  0.000  0.000  0.024  0.000  0.000  0.000  0.000  0.000  0.000  0.000  0.000  0.000  0.000  0.000  0.024
   23  0.000  0.000  0.000  0.000  0.024  0.000  0.000  0.000  0.000  0.000  0.000  0.000  0.000  0.000  0.000  0.000  0.024
   24  0.000  0.000  0.000  0.000  0.024  0.000  0.000  0.000  0.000  0.000  0.000  0.000  0.000  0.000  0.000  0.000  0.024
tot    0.020  0.132  0.000  0.001  0.162  0.000  0.094  0.000  0.002  0.002  0.000  0.001  0.000  0.000  0.000  0.000  0.414
```

In LAK, on a 7×7×2 mesh, the Fermi level is at 5.8173 eV. The settings and the last cycles are below, and then, as a sample of VASP's projections, those of the highest filled band at the first k-point. The atoms are 12 Zr, 8 Nd, 4 Tb, in that order.

```
ENCUT = 500
ISMEAR = 0
SIGMA = 0.1
METAGGA = LAK
LORBIT = 1
RWIGS = 1.45 1.45 1.45

       N       E                     dE             d eps       ncg     rms          rms(c)
DAV:  67     0.712380880445E+03   -0.47574E-04   -0.10701E-04  9664   0.287E-02    0.722E-02
DAV:  68     0.712380888718E+03    0.82727E-05   -0.20237E-05  6408   0.182E-02
   1 F= 0.71238089E+03 E0= 0.71243891E+03  d E =-.116042E+00

band   133 # energy    5.52452968 # occ.  1.99996531
ion      s     py     pz     px    dxy    dyz    dz2    dxz  x2-y2  fy3x2   fxyz   fyz2    fz3   fxz2   fzx2    fx3    tot
    1  0.001  0.011  0.000  0.000  0.004  0.000  0.011  0.000  0.000  0.000  0.000  0.000  0.000  0.000  0.000  0.000  0.027
    2  0.001  0.011  0.000  0.000  0.004  0.000  0.011  0.000  0.000  0.000  0.000  0.000  0.000  0.000  0.000  0.000  0.027
    3  0.001  0.010  0.000  0.000  0.000  0.000  0.009  0.000  0.000  0.000  0.000  0.000  0.000  0.000  0.000  0.000  0.021
    4  0.002  0.008  0.000  0.000  0.001  0.000  0.004  0.000  0.000  0.000  0.000  0.000  0.000  0.000  0.000  0.000  0.015
    5  0.001  0.010  0.000  0.000  0.000  0.000  0.009  0.000  0.000  0.000  0.000  0.000  0.000  0.000  0.000  0.000  0.021
    6  0.002  0.008  0.000  0.000  0.001  0.000  0.004  0.000  0.000  0.000  0.000  0.000  0.000  0.000  0.000  0.000  0.015
    7  0.001  0.011  0.000  0.000  0.004  0.000  0.011  0.000  0.000  0.000  0.000  0.000  0.000  0.000  0.000  0.000  0.027
    8  0.001  0.011  0.000  0.000  0.004  0.000  0.011  0.000  0.000  0.000  0.000  0.000  0.000  0.000  0.000  0.000  0.027
    9  0.001  0.010  0.000  0.000  0.000  0.000  0.009  0.000  0.000  0.000  0.000  0.000  0.000  0.000  0.000  0.000  0.021
   10  0.002  0.008  0.000  0.000  0.001  0.000  0.004  0.000  0.000  0.000  0.000  0.000  0.000  0.000  0.000  0.000  0.015
   11  0.001  0.010  0.000  0.000  0.000  0.000  0.009  0.000  0.000  0.000  0.000  0.000  0.000  0.000  0.000  0.000  0.021
   12  0.002  0.008  0.000  0.000  0.001  0.000  0.004  0.000  0.000  0.000  0.000  0.000  0.000  0.000  0.000  0.000  0.015
   13  0.000  0.001  0.000  0.000  0.010  0.000  0.000  0.000  0.000  0.000  0.000  0.000  0.000  0.000  0.000  0.000  0.010
   14  0.000  0.002  0.000  0.000  0.001  0.000  0.000  0.000  0.000  0.000  0.000  0.000  0.000  0.000  0.000  0.000  0.003
   15  0.000  0.001  0.000  0.000  0.010  0.000  0.000  0.000  0.000  0.000  0.000  0.000  0.000  0.000  0.000  0.000  0.010
   16  0.000  0.002  0.000  0.000  0.001  0.000  0.000  0.000  0.000  0.000  0.000  0.000  0.000  0.000  0.000  0.000  0.003
   17  0.000  0.001  0.000  0.000  0.010  0.000  0.000  0.000  0.000  0.000  0.000  0.000  0.000  0.000  0.000  0.000  0.010
   18  0.000  0.002  0.000  0.000  0.001  0.000  0.000  0.000  0.000  0.000  0.000  0.000  0.000  0.000  0.000  0.000  0.003
   19  0.000  0.001  0.000  0.000  0.010  0.000  0.000  0.000  0.000  0.000  0.000  0.000  0.000  0.000  0.000  0.000  0.010
   20  0.000  0.002  0.000  0.000  0.001  0.000  0.000  0.000  0.000  0.000  0.000  0.000  0.000  0.000  0.000  0.000  0.003
   21  0.000  0.000  0.000  0.000  0.025  0.000  0.000  0.000  0.000  0.000  0.000  0.000  0.000  0.000  0.000  0.000  0.025
   22  0.000  0.000  0.000  0.000  0.025  0.000  0.000  0.000  0.000  0.000  0.000  0.000  0.000  0.000  0.000  0.000  0.025
   23  0.000  0.000  0.000  0.000  0.025  0.000  0.000  0.000  0.000  0.000  0.000  0.000  0.000  0.000  0.000  0.000  0.025
   24  0.000  0.000  0.000  0.000  0.025  0.000  0.000  0.000  0.000  0.000  0.000  0.000  0.000  0.000  0.000  0.000  0.025
tot    0.019  0.127  0.000  0.001  0.163  0.000  0.094  0.000  0.002  0.002  0.000  0.001  0.000  0.000  0.000  0.000  0.409
```

The filled states of r²SCAN, per eV and atom, summed from VASP's projections with a Gaussian of standard deviation 0.15 eV, and the two spectra in barns per eV and atom, are below. Rows with next to no filled states are left out.

| Binding energy (eV) | Zr s | Zr p | Zr d | Zr f | Nd s | Nd p | Nd d | Tb s | Tb p | Tb d | At 1.5 keV | At 6 keV |
| --- | --- | --- | --- | --- | --- | --- | --- | --- | --- | --- | --- | --- |
| -0.4 | 0.000 | 0.000 | 0.002 | 0.000 | 0.000 | 0.000 | 0.001 | 0.000 | 0.000 | 0.000 | 33.7 | 0.769 |
| -0.2 | 0.000 | 0.003 | 0.026 | 0.000 | 0.000 | 0.002 | 0.017 | 0.000 | 0.001 | 0.006 | 120 | 2.74 |
| 0.0 | 0.002 | 0.014 | 0.122 | 0.002 | 0.001 | 0.009 | 0.081 | 0.001 | 0.005 | 0.029 | 277 | 6.28 |
| 0.2 | 0.004 | 0.027 | 0.220 | 0.003 | 0.002 | 0.016 | 0.155 | 0.001 | 0.009 | 0.054 | 443 | 9.94 |
| 0.4 | 0.006 | 0.037 | 0.286 | 0.004 | 0.003 | 0.015 | 0.169 | 0.001 | 0.009 | 0.061 | 549 | 12 |
| 0.6 | 0.007 | 0.042 | 0.337 | 0.004 | 0.004 | 0.012 | 0.151 | 0.002 | 0.008 | 0.060 | 589 | 12.6 |
| 0.8 | 0.007 | 0.042 | 0.350 | 0.004 | 0.006 | 0.010 | 0.140 | 0.002 | 0.007 | 0.059 | 591 | 12.6 |
| 1.0 | 0.008 | 0.038 | 0.347 | 0.003 | 0.010 | 0.010 | 0.128 | 0.003 | 0.007 | 0.060 | 579 | 12.6 |
| 1.2 | 0.009 | 0.034 | 0.324 | 0.002 | 0.015 | 0.011 | 0.121 | 0.004 | 0.007 | 0.058 | 555 | 12.7 |
| 1.4 | 0.012 | 0.031 | 0.294 | 0.002 | 0.019 | 0.011 | 0.106 | 0.006 | 0.007 | 0.051 | 516 | 12.5 |
| 1.6 | 0.016 | 0.026 | 0.256 | 0.001 | 0.019 | 0.010 | 0.087 | 0.008 | 0.006 | 0.041 | 470 | 11.9 |
| 1.8 | 0.022 | 0.024 | 0.255 | 0.001 | 0.016 | 0.008 | 0.064 | 0.010 | 0.005 | 0.034 | 430 | 11.2 |
| 2.0 | 0.030 | 0.024 | 0.275 | 0.001 | 0.014 | 0.006 | 0.036 | 0.012 | 0.004 | 0.030 | 401 | 10.6 |
| 2.2 | 0.041 | 0.023 | 0.283 | 0.001 | 0.011 | 0.005 | 0.019 | 0.014 | 0.004 | 0.026 | 366 | 10 |
| 2.4 | 0.047 | 0.020 | 0.221 | 0.001 | 0.008 | 0.004 | 0.009 | 0.012 | 0.004 | 0.017 | 314 | 9.1 |
| 2.6 | 0.047 | 0.017 | 0.157 | 0.000 | 0.008 | 0.003 | 0.005 | 0.011 | 0.003 | 0.009 | 261 | 8.24 |
| 2.8 | 0.057 | 0.017 | 0.144 | 0.000 | 0.006 | 0.002 | 0.003 | 0.009 | 0.003 | 0.007 | 219 | 7.5 |
| 3.0 | 0.053 | 0.015 | 0.098 | 0.000 | 0.005 | 0.002 | 0.002 | 0.008 | 0.002 | 0.005 | 173 | 6.44 |
| 3.2 | 0.034 | 0.010 | 0.035 | 0.000 | 0.005 | 0.001 | 0.001 | 0.006 | 0.002 | 0.002 | 122 | 5.11 |
| 3.4 | 0.032 | 0.009 | 0.016 | 0.000 | 0.004 | 0.001 | 0.000 | 0.005 | 0.001 | 0.001 | 86.6 | 4.11 |
| 3.6 | 0.030 | 0.008 | 0.009 | 0.000 | 0.003 | 0.001 | 0.000 | 0.006 | 0.001 | 0.001 | 66.4 | 3.42 |
| 3.8 | 0.023 | 0.006 | 0.005 | 0.000 | 0.002 | 0.000 | 0.000 | 0.004 | 0.001 | 0.000 | 51.7 | 2.79 |
| 4.0 | 0.019 | 0.004 | 0.003 | 0.000 | 0.002 | 0.000 | 0.000 | 0.004 | 0.000 | 0.000 | 42 | 2.34 |
| 4.2 | 0.024 | 0.004 | 0.002 | 0.000 | 0.001 | 0.000 | 0.000 | 0.004 | 0.001 | 0.000 | 36.7 | 2.09 |
| 4.4 | 0.020 | 0.003 | 0.001 | 0.000 | 0.000 | 0.000 | 0.000 | 0.002 | 0.000 | 0.000 | 30.6 | 1.77 |
| 4.6 | 0.013 | 0.002 | 0.001 | 0.000 | 0.000 | 0.000 | 0.000 | 0.002 | 0.000 | 0.000 | 24.6 | 1.45 |
| 4.8 | 0.017 | 0.002 | 0.000 | 0.000 | 0.000 | 0.000 | 0.000 | 0.002 | 0.000 | 0.000 | 21.1 | 1.26 |
| 5.0 | 0.014 | 0.001 | 0.000 | 0.000 | 0.000 | 0.000 | 0.000 | 0.001 | 0.000 | 0.000 | 17.2 | 1.04 |
| 5.2 | 0.008 | 0.001 | 0.000 | 0.000 | 0.000 | 0.000 | 0.000 | 0.000 | 0.000 | 0.000 | 12.8 | 0.78 |
| 5.4 | 0.010 | 0.000 | 0.000 | 0.000 | 0.000 | 0.000 | 0.000 | 0.000 | 0.000 | 0.000 | 9.53 | 0.589 |
| 5.6 | 0.006 | 0.000 | 0.000 | 0.000 | 0.000 | 0.000 | 0.000 | 0.000 | 0.000 | 0.000 | 6.23 | 0.389 |
| 5.8 | 0.001 | 0.000 | 0.000 | 0.000 | 0.000 | 0.000 | 0.000 | 0.000 | 0.000 | 0.000 | 2.84 | 0.179 |
| 19.0 | 0.000 | 0.000 | 0.000 | 0.000 | 0.000 | 0.013 | 0.000 | 0.000 | 0.000 | 0.000 | 304 | 16.2 |
| 19.2 | 0.000 | 0.000 | 0.000 | 0.000 | 0.000 | 0.289 | 0.000 | 0.000 | 0.000 | 0.000 | 1080 | 57.7 |
| 19.4 | 0.000 | 0.000 | 0.000 | 0.000 | 0.000 | 1.512 | 0.000 | 0.000 | 0.001 | 0.000 | 2320 | 124 |
| 19.6 | 0.000 | 0.000 | 0.000 | 0.000 | 0.000 | 2.440 | 0.000 | 0.000 | 0.002 | 0.000 | 3170 | 169 |
| 19.8 | 0.000 | 0.000 | 0.000 | 0.000 | 0.000 | 1.832 | 0.000 | 0.000 | 0.002 | 0.000 | 3060 | 163 |
| 20.0 | 0.000 | 0.000 | 0.000 | 0.000 | 0.000 | 1.388 | 0.000 | 0.000 | 0.002 | 0.000 | 2450 | 130 |
| 20.2 | 0.000 | 0.000 | 0.000 | 0.000 | 0.000 | 1.153 | 0.000 | 0.000 | 0.001 | 0.000 | 1690 | 90.2 |
| 20.4 | 0.000 | 0.000 | 0.000 | 0.000 | 0.000 | 0.356 | 0.000 | 0.000 | 0.000 | 0.000 | 880 | 46.9 |
| 20.6 | 0.000 | 0.000 | 0.000 | 0.000 | 0.000 | 0.028 | 0.000 | 0.000 | 0.000 | 0.000 | 295 | 15.7 |
| 22.8 | 0.000 | 0.000 | 0.000 | 0.000 | 0.000 | 0.000 | 0.000 | 0.000 | 0.010 | 0.000 | 326 | 19 |
| 23.0 | 0.000 | 0.001 | 0.000 | 0.000 | 0.000 | 0.000 | 0.000 | 0.000 | 0.275 | 0.000 | 1140 | 66.4 |
| 23.2 | 0.000 | 0.003 | 0.000 | 0.000 | 0.000 | 0.001 | 0.000 | 0.000 | 1.516 | 0.000 | 2270 | 132 |
| 23.4 | 0.000 | 0.005 | 0.000 | 0.000 | 0.000 | 0.002 | 0.000 | 0.000 | 2.049 | 0.000 | 2600 | 151 |
| 23.6 | 0.000 | 0.002 | 0.000 | 0.000 | 0.000 | 0.001 | 0.000 | 0.000 | 0.776 | 0.000 | 1720 | 100 |
| 23.8 | 0.000 | 0.000 | 0.000 | 0.000 | 0.000 | 0.000 | 0.000 | 0.000 | 0.075 | 0.000 | 658 | 38.3 |
| 24.0 | 0.000 | 0.000 | 0.000 | 0.000 | 0.000 | 0.000 | 0.000 | 0.000 | 0.002 | 0.000 | 145 | 8.41 |
| 26.8 | 0.000 | 0.003 | 0.000 | 0.000 | 0.000 | 0.000 | 0.000 | 0.000 | 0.000 | 0.000 | 295 | 9.76 |
| 27.0 | 0.000 | 0.128 | 0.000 | 0.000 | 0.000 | 0.000 | 0.000 | 0.000 | 0.000 | 0.000 | 1350 | 44.5 |
| 27.2 | 0.000 | 1.281 | 0.000 | 0.000 | 0.000 | 0.000 | 0.000 | 0.000 | 0.000 | 0.000 | 3630 | 120 |
| 27.4 | 0.000 | 3.415 | 0.000 | 0.000 | 0.000 | 0.000 | 0.000 | 0.000 | 0.001 | 0.000 | 6060 | 200 |
| 27.6 | 0.000 | 3.372 | 0.000 | 0.000 | 0.000 | 0.000 | 0.000 | 0.000 | 0.002 | 0.000 | 6790 | 225 |
| 27.8 | 0.000 | 2.426 | 0.000 | 0.000 | 0.000 | 0.000 | 0.000 | 0.000 | 0.002 | 0.000 | 5900 | 195 |
| 28.0 | 0.000 | 2.089 | 0.000 | 0.000 | 0.000 | 0.000 | 0.000 | 0.000 | 0.001 | 0.000 | 4450 | 147 |
| 28.2 | 0.000 | 1.203 | 0.000 | 0.000 | 0.000 | 0.000 | 0.000 | 0.000 | 0.000 | 0.000 | 2760 | 91.4 |
| 28.4 | 0.000 | 0.232 | 0.000 | 0.000 | 0.000 | 0.000 | 0.000 | 0.000 | 0.000 | 0.000 | 1210 | 40 |
| 28.6 | 0.000 | 0.011 | 0.000 | 0.000 | 0.000 | 0.000 | 0.000 | 0.000 | 0.000 | 0.000 | 333 | 11 |

The peaks at 1.5 keV are below. A peak's place in LAK is the energy that has the same share of the electrons above it.

| Phase | Binding energy (eV) | In LAK (eV) | Height (b/eV per atom) | Made of |
| --- | --- | --- | --- | --- |
| F1-1 | 0.7 ± <0.1 | 0.7 | 593 | Zr d 40%, Nd d 27%, Tb d 12%, Zr p 10% |
| F1-1 | 19.7 ± <0.1 | 19.7 | 3220 | Nd p 100% |
| F1-1 | 23.3 ± <0.1 | 23.3 | 2610 | Tb p 100% |
| F1-1 | 27.6 ± 0.3 | 27.9 | 6790 | Zr p 100% |

## TbNd2Zr3, polymorph F1, ordering F1-204

In r²SCAN, on a 5×5×2 mesh, the Fermi level is at 5.5785 eV. The settings and the last cycles are below, and then, as a sample of VASP's projections, those of the highest filled band at the first k-point. The atoms are 24 Zr, 16 Nd, 8 Tb, in that order.

```
ENCUT = 500
ISMEAR = 0
SIGMA = 0.1
METAGGA = R2SCAN
LORBIT = 1
RWIGS = 1.45 1.45 1.45

       N       E                     dE             d eps       ncg     rms          rms(c)
DAV:  21    -0.130743913350E+04   -0.16748E-03   -0.21624E-03 21688   0.825E-02    0.157E-01
DAV:  22    -0.130743915197E+04   -0.18471E-04   -0.33434E-04 16144   0.542E-02
   1 F= -.13074392E+04 E0= -.13073192E+04  d E =-.239996E+00

band   264 # energy    5.56761888 # occ.  1.12257562
ion      s     py     pz     px    dxy    dyz    dz2    dxz  x2-y2  fy3x2   fxyz   fyz2    fz3   fxz2   fzx2    fx3    tot
    1  0.000  0.000  0.000  0.000  0.000  0.001  0.000  0.001  0.000  0.000  0.000  0.000  0.000  0.000  0.000  0.000  0.003
    2  0.000  0.000  0.000  0.000  0.000  0.000  0.000  0.000  0.000  0.000  0.000  0.000  0.000  0.000  0.000  0.000  0.000
    3  0.001  0.000  0.001  0.000  0.006  0.010  0.076  0.008  0.000  0.000  0.000  0.000  0.000  0.000  0.000  0.000  0.102
    4  0.000  0.000  0.000  0.000  0.000  0.004  0.000  0.003  0.002  0.000  0.000  0.000  0.000  0.000  0.000  0.000  0.010
    5  0.000  0.001  0.000  0.000  0.002  0.001  0.000  0.001  0.000  0.000  0.000  0.000  0.000  0.000  0.000  0.000  0.005
    6  0.000  0.000  0.000  0.000  0.000  0.000  0.000  0.000  0.000  0.000  0.000  0.000  0.000  0.000  0.000  0.000  0.001
    7  0.000  0.000  0.000  0.000  0.001  0.000  0.000  0.000  0.000  0.000  0.000  0.000  0.000  0.000  0.000  0.000  0.002
    8  0.001  0.000  0.000  0.000  0.001  0.001  0.007  0.000  0.000  0.000  0.000  0.000  0.000  0.000  0.000  0.000  0.012
    9  0.000  0.000  0.000  0.000  0.000  0.002  0.000  0.001  0.003  0.000  0.000  0.000  0.000  0.000  0.000  0.000  0.007
   10  0.000  0.000  0.000  0.000  0.015  0.000  0.001  0.000  0.000  0.000  0.000  0.000  0.000  0.000  0.000  0.000  0.017
   11  0.000  0.000  0.000  0.000  0.000  0.002  0.000  0.002  0.000  0.000  0.000  0.000  0.000  0.000  0.000  0.000  0.004
   12  0.000  0.000  0.004  0.000  0.000  0.000  0.009  0.000  0.000  0.000  0.000  0.000  0.000  0.000  0.000  0.000  0.014
   13  0.000  0.000  0.000  0.000  0.000  0.001  0.000  0.000  0.000  0.000  0.000  0.000  0.000  0.000  0.000  0.000  0.002
   14  0.000  0.000  0.000  0.000  0.000  0.000  0.000  0.000  0.000  0.000  0.000  0.000  0.000  0.000  0.000  0.000  0.001
   15  0.001  0.000  0.001  0.000  0.006  0.008  0.074  0.010  0.000  0.000  0.000  0.000  0.000  0.000  0.000  0.000  0.099
   16  0.000  0.000  0.000  0.000  0.000  0.003  0.000  0.002  0.002  0.000  0.000  0.000  0.000  0.000  0.000  0.000  0.008
   17  0.000  0.000  0.000  0.001  0.002  0.000  0.000  0.001  0.000  0.000  0.000  0.000  0.000  0.000  0.000  0.000  0.005
   18  0.000  0.001  0.000  0.000  0.000  0.000  0.000  0.000  0.000  0.000  0.000  0.000  0.000  0.000  0.000  0.000  0.001
   19  0.000  0.000  0.000  0.000  0.001  0.000  0.000  0.000  0.000  0.000  0.000  0.000  0.000  0.000  0.000  0.000  0.002
   20  0.001  0.000  0.000  0.000  0.001  0.001  0.007  0.001  0.000  0.000  0.000  0.000  0.000  0.000  0.000  0.000  0.011
   21  0.000  0.001  0.000  0.000  0.000  0.002  0.000  0.002  0.003  0.000  0.000  0.000  0.000  0.000  0.000  0.000  0.008
   22  0.000  0.000  0.000  0.000  0.015  0.000  0.001  0.000  0.000  0.000  0.000  0.000  0.000  0.000  0.000  0.000  0.016
   23  0.000  0.001  0.000  0.001  0.000  0.002  0.000  0.002  0.000  0.000  0.000  0.000  0.000  0.000  0.000  0.000  0.006
   24  0.000  0.000  0.004  0.000  0.000  0.000  0.008  0.000  0.000  0.000  0.000  0.000  0.000  0.000  0.000  0.000  0.013
   25  0.000  0.000  0.000  0.000  0.000  0.000  0.000  0.000  0.000  0.000  0.000  0.000  0.000  0.000  0.000  0.000  0.001
   26  0.000  0.000  0.000  0.000  0.000  0.002  0.000  0.002  0.000  0.000  0.000  0.000  0.000  0.000  0.000  0.000  0.004
   27  0.000  0.000  0.000  0.000  0.000  0.001  0.000  0.001  0.000  0.000  0.000  0.000  0.000  0.000  0.000  0.000  0.001
   28  0.000  0.000  0.001  0.000  0.000  0.000  0.002  0.000  0.000  0.000  0.000  0.000  0.000  0.000  0.000  0.000  0.002
   29  0.000  0.002  0.000  0.002  0.002  0.000  0.001  0.000  0.000  0.000  0.000  0.000  0.000  0.000  0.000  0.000  0.007
   30  0.000  0.000  0.000  0.000  0.000  0.000  0.000  0.000  0.009  0.000  0.000  0.000  0.000  0.000  0.000  0.000  0.009
   31  0.000  0.000  0.000  0.000  0.000  0.002  0.000  0.003  0.000  0.000  0.000  0.000  0.000  0.000  0.000  0.000  0.005
   32  0.000  0.000  0.000  0.000  0.000  0.000  0.000  0.000  0.002  0.000  0.000  0.000  0.000  0.000  0.000  0.000  0.002
   33  0.000  0.000  0.003  0.000  0.000  0.000  0.024  0.000  0.000  0.000  0.000  0.000  0.000  0.000  0.000  0.000  0.027
   34  0.000  0.000  0.000  0.000  0.000  0.001  0.000  0.001  0.000  0.000  0.000  0.000  0.000  0.000  0.000  0.000  0.002
   35  0.000  0.000  0.000  0.000  0.000  0.002  0.000  0.002  0.000  0.000  0.000  0.000  0.000  0.000  0.000  0.000  0.004
   36  0.000  0.000  0.001  0.000  0.000  0.000  0.002  0.000  0.000  0.000  0.000  0.000  0.000  0.000  0.000  0.000  0.003
   37  0.000  0.001  0.000  0.002  0.003  0.000  0.001  0.000  0.000  0.000  0.000  0.000  0.000  0.000  0.000  0.000  0.008
   38  0.000  0.000  0.000  0.000  0.000  0.000  0.000  0.000  0.011  0.000  0.000  0.000  0.000  0.000  0.000  0.000  0.012
   39  0.000  0.000  0.000  0.000  0.000  0.003  0.000  0.002  0.000  0.000  0.000  0.000  0.000  0.000  0.000  0.000  0.005
   40  0.000  0.000  0.000  0.000  0.000  0.000  0.000  0.000  0.001  0.000  0.000  0.000  0.000  0.000  0.000  0.000  0.001
   41  0.000  0.000  0.001  0.000  0.000  0.000  0.001  0.000  0.000  0.000  0.000  0.000  0.000  0.000  0.000  0.000  0.002
   42  0.000  0.000  0.000  0.000  0.000  0.002  0.000  0.001  0.000  0.000  0.000  0.000  0.000  0.000  0.000  0.000  0.004
   43  0.000  0.002  0.000  0.002  0.000  0.001  0.000  0.001  0.000  0.000  0.000  0.000  0.000  0.000  0.000  0.000  0.006
   44  0.000  0.000  0.000  0.000  0.000  0.000  0.000  0.000  0.000  0.000  0.000  0.000  0.000  0.000  0.000  0.000  0.000
   45  0.000  0.000  0.001  0.000  0.000  0.000  0.001  0.000  0.000  0.000  0.000  0.000  0.000  0.000  0.000  0.000  0.002
   46  0.000  0.000  0.000  0.000  0.000  0.001  0.000  0.003  0.000  0.000  0.000  0.000  0.000  0.000  0.000  0.000  0.004
   47  0.000  0.002  0.000  0.002  0.000  0.002  0.000  0.002  0.001  0.000  0.000  0.000  0.000  0.000  0.000  0.000  0.009
   48  0.000  0.000  0.002  0.000  0.001  0.000  0.025  0.000  0.000  0.000  0.000  0.000  0.000  0.000  0.000  0.000  0.029
tot    0.007  0.013  0.017  0.012  0.057  0.057  0.240  0.053  0.037  0.001  0.000  0.002  0.000  0.002  0.001  0.001  0.498
```

In LAK, on a 5×5×2 mesh, the Fermi level is at 5.8228 eV. The settings and the last cycles are below, and then, as a sample of VASP's projections, those of the highest filled band at the first k-point. The atoms are 24 Zr, 16 Nd, 8 Tb, in that order.

```
ENCUT = 500
ISMEAR = 0
SIGMA = 0.1
METAGGA = LAK
LORBIT = 1
RWIGS = 1.45 1.45 1.45

       N       E                     dE             d eps       ncg     rms          rms(c)
DAV:  27     0.142508487105E+04    0.19016E-03   -0.19567E-03 20304   0.554E-02    0.704E-02
DAV:  28     0.142508487249E+04    0.14410E-05   -0.28820E-04 16304   0.439E-02
   1 F= 0.14250849E+04 E0= 0.14251990E+04  d E =-.228331E+00

band   264 # energy    5.79906621 # occ.  1.26238933
ion      s     py     pz     px    dxy    dyz    dz2    dxz  x2-y2  fy3x2   fxyz   fyz2    fz3   fxz2   fzx2    fx3    tot
    1  0.000  0.000  0.000  0.000  0.000  0.001  0.000  0.001  0.000  0.000  0.000  0.000  0.000  0.000  0.000  0.000  0.003
    2  0.000  0.000  0.000  0.000  0.000  0.000  0.000  0.000  0.000  0.000  0.000  0.000  0.000  0.000  0.000  0.000  0.000
    3  0.001  0.000  0.001  0.000  0.007  0.010  0.069  0.008  0.000  0.000  0.000  0.000  0.000  0.000  0.000  0.000  0.096
    4  0.000  0.000  0.000  0.000  0.000  0.004  0.000  0.003  0.002  0.000  0.000  0.000  0.000  0.000  0.000  0.000  0.010
    5  0.000  0.001  0.000  0.000  0.001  0.000  0.000  0.000  0.000  0.000  0.000  0.000  0.000  0.000  0.000  0.000  0.003
    6  0.000  0.000  0.000  0.000  0.000  0.000  0.000  0.000  0.000  0.000  0.000  0.000  0.000  0.000  0.000  0.000  0.001
    7  0.000  0.000  0.000  0.000  0.002  0.000  0.000  0.000  0.000  0.000  0.000  0.000  0.000  0.000  0.000  0.000  0.003
    8  0.001  0.000  0.000  0.000  0.001  0.001  0.005  0.000  0.000  0.000  0.000  0.000  0.000  0.000  0.000  0.000  0.009
    9  0.000  0.000  0.000  0.000  0.000  0.001  0.000  0.001  0.003  0.000  0.000  0.000  0.000  0.000  0.000  0.000  0.006
   10  0.000  0.000  0.000  0.000  0.013  0.000  0.000  0.000  0.000  0.000  0.000  0.000  0.000  0.000  0.000  0.000  0.015
   11  0.000  0.000  0.000  0.000  0.000  0.002  0.000  0.001  0.000  0.000  0.000  0.000  0.000  0.000  0.000  0.000  0.003
   12  0.000  0.000  0.003  0.000  0.000  0.000  0.006  0.000  0.000  0.000  0.000  0.000  0.000  0.000  0.000  0.000  0.011
   13  0.000  0.000  0.000  0.000  0.000  0.001  0.000  0.000  0.000  0.000  0.000  0.000  0.000  0.000  0.000  0.000  0.002
   14  0.000  0.000  0.000  0.000  0.000  0.000  0.000  0.000  0.000  0.000  0.000  0.000  0.000  0.000  0.000  0.000  0.001
   15  0.001  0.000  0.001  0.000  0.007  0.008  0.068  0.010  0.000  0.000  0.000  0.000  0.000  0.000  0.000  0.000  0.096
   16  0.000  0.000  0.000  0.000  0.000  0.003  0.000  0.002  0.003  0.000  0.000  0.000  0.000  0.000  0.000  0.000  0.008
   17  0.000  0.000  0.000  0.001  0.001  0.000  0.000  0.000  0.000  0.000  0.000  0.000  0.000  0.000  0.000  0.000  0.003
   18  0.000  0.001  0.000  0.000  0.000  0.000  0.000  0.000  0.000  0.000  0.000  0.000  0.000  0.000  0.000  0.000  0.002
   19  0.000  0.000  0.000  0.000  0.001  0.000  0.000  0.000  0.000  0.000  0.000  0.000  0.000  0.000  0.000  0.000  0.002
   20  0.001  0.000  0.000  0.000  0.001  0.001  0.005  0.001  0.000  0.000  0.000  0.000  0.000  0.000  0.000  0.000  0.009
   21  0.000  0.001  0.000  0.000  0.000  0.002  0.000  0.002  0.003  0.000  0.000  0.000  0.000  0.000  0.000  0.000  0.008
   22  0.000  0.000  0.000  0.000  0.014  0.000  0.000  0.000  0.000  0.000  0.000  0.000  0.000  0.000  0.000  0.000  0.015
   23  0.000  0.001  0.000  0.001  0.000  0.002  0.000  0.002  0.000  0.000  0.000  0.000  0.000  0.000  0.000  0.000  0.005
   24  0.000  0.000  0.003  0.000  0.001  0.000  0.006  0.000  0.000  0.000  0.000  0.000  0.000  0.000  0.000  0.000  0.011
   25  0.000  0.000  0.000  0.000  0.000  0.000  0.000  0.000  0.000  0.000  0.000  0.000  0.000  0.000  0.000  0.000  0.000
   26  0.000  0.000  0.000  0.000  0.000  0.002  0.000  0.002  0.000  0.000  0.000  0.000  0.000  0.000  0.000  0.000  0.005
   27  0.000  0.000  0.000  0.000  0.000  0.001  0.000  0.001  0.000  0.000  0.000  0.000  0.000  0.000  0.000  0.000  0.002
   28  0.000  0.000  0.001  0.000  0.000  0.000  0.002  0.000  0.000  0.000  0.000  0.000  0.000  0.000  0.000  0.000  0.003
   29  0.000  0.002  0.000  0.002  0.002  0.000  0.000  0.000  0.000  0.000  0.000  0.000  0.000  0.000  0.000  0.000  0.007
   30  0.000  0.000  0.000  0.000  0.000  0.000  0.000  0.000  0.011  0.000  0.000  0.000  0.000  0.000  0.000  0.000  0.011
   31  0.000  0.000  0.000  0.000  0.000  0.002  0.000  0.003  0.000  0.000  0.000  0.000  0.000  0.000  0.000  0.000  0.005
   32  0.000  0.000  0.000  0.000  0.000  0.000  0.000  0.000  0.003  0.000  0.000  0.000  0.000  0.000  0.000  0.000  0.003
   33  0.000  0.000  0.003  0.000  0.001  0.000  0.026  0.000  0.000  0.000  0.000  0.000  0.000  0.000  0.000  0.000  0.029
   34  0.000  0.000  0.000  0.000  0.000  0.001  0.000  0.001  0.000  0.000  0.000  0.000  0.000  0.000  0.000  0.000  0.002
   35  0.000  0.000  0.000  0.000  0.000  0.002  0.000  0.003  0.000  0.000  0.000  0.000  0.000  0.000  0.000  0.000  0.005
   36  0.000  0.000  0.001  0.000  0.000  0.000  0.002  0.000  0.000  0.000  0.000  0.000  0.000  0.000  0.000  0.000  0.004
   37  0.000  0.001  0.000  0.002  0.003  0.000  0.000  0.000  0.000  0.000  0.000  0.000  0.000  0.000  0.000  0.000  0.008
   38  0.000  0.000  0.000  0.000  0.000  0.000  0.000  0.000  0.013  0.000  0.000  0.000  0.000  0.000  0.000  0.000  0.014
   39  0.000  0.000  0.000  0.000  0.000  0.003  0.000  0.002  0.000  0.000  0.000  0.000  0.000  0.000  0.000  0.000  0.006
   40  0.000  0.000  0.000  0.000  0.000  0.000  0.000  0.000  0.002  0.000  0.000  0.000  0.000  0.000  0.000  0.000  0.002
   41  0.000  0.000  0.001  0.000  0.000  0.000  0.000  0.000  0.000  0.000  0.000  0.000  0.000  0.000  0.000  0.000  0.001
   42  0.000  0.000  0.000  0.000  0.000  0.002  0.000  0.001  0.000  0.000  0.000  0.000  0.000  0.000  0.000  0.000  0.004
   43  0.000  0.002  0.000  0.002  0.000  0.001  0.000  0.000  0.000  0.000  0.000  0.000  0.000  0.000  0.000  0.000  0.006
   44  0.000  0.000  0.000  0.000  0.000  0.000  0.000  0.000  0.000  0.000  0.000  0.000  0.000  0.000  0.000  0.000  0.000
   45  0.000  0.000  0.001  0.000  0.000  0.000  0.000  0.000  0.000  0.000  0.000  0.000  0.000  0.000  0.000  0.000  0.001
   46  0.000  0.000  0.000  0.000  0.000  0.001  0.000  0.003  0.000  0.000  0.000  0.000  0.000  0.000  0.000  0.000  0.004
   47  0.000  0.002  0.000  0.002  0.000  0.002  0.000  0.002  0.001  0.000  0.000  0.000  0.000  0.000  0.000  0.000  0.009
   48  0.000  0.000  0.003  0.000  0.001  0.000  0.027  0.000  0.000  0.000  0.000  0.000  0.000  0.000  0.000  0.000  0.031
tot    0.005  0.012  0.016  0.012  0.056  0.055  0.222  0.054  0.041  0.001  0.000  0.002  0.000  0.002  0.001  0.001  0.481
```
